# Thermal conductivity of the lattice: Mg3Ga2B4O12, polymorph S17

The nominal charges in Mg3Ga2B4O12 are Mg +2, Ga +3, B +3 and O -2.

Thermal conductivity of the lattice of polymorph S17, from three-phonon and isotope scattering in the learned potential (phono3py, relaxation times, with the terms between branches)
| T (K) | Mean over directions (W/(m K)) | Share from coherence between branches |
| --- | --- | --- |
| 100 | 19.0 | 1% |
| 200 | 7.70 | 8% |
| 300 | 5.25 | 16% |
| 600 | 3.27 | 32% |
| 900 | 2.67 | 43% |

At 300 K, in W/(m K)
| Mean | Error bar | Along a | Along b | Along c | Mean with 30 nm grains |
| --- | --- | --- | --- | --- | --- |
| 5 | ±3 | 6.44 | 3.42 | 5.89 | 3.32 |

Sources of the error bar of S17, added in quadrature
| Source | Arithmetic | Change (W/(m K)) |
| --- | --- | --- |
| Mesh, carried on to an endless one | (5.252 − 3.826)/(∛(72/24) − 1) | 3.224 |
| Range of the constants | 3.559 − 3.826 | −0.267 |

Diffusivity κ/C and effusivity √(κC) of S17, from the mean conductivity and the harmonic heat capacity
| T (K) | κ (W/(m K)) | C (MJ/(m³ K)) | Diffusivity (mm²/s) | Effusivity (W √s/(m² K)) |
| --- | --- | --- | --- | --- |
| 100 | 19.0 | 0.840 | 22.7 | 4000 |
| 300 | 5.25 | 2.67 | 1.96 | 3750 |
| 600 | 3.27 | 3.67 | 0.893 | 3460 |

The modes of S17 at 300 K, with medians weighted by the heat carried as particles
| Median frequency (THz) | Speed (km/s) | Lifetime (ps) | Mean free path (nm) |
| --- | --- | --- | --- |
| 2.9 | 3.06 | 3.9 | 12 |

Anharmonicity of S17
| T (K) | Width ÷ frequency, capped at 100%, mean by heat capacity | Heat capacity in overdamped modes | Anharmonic share of the rms force |
| --- | --- | --- | --- |
| 100 | 0.5% | 0.0% | 20% |
| 300 | 1.6% | 0.0% | 22% |
| 600 | 3.2% | 0.0% | 76% |

Limits and warnings
The bar is the mean's alone, and covers the mesh and the range of the third-order constants, but those constants weren't tested against DFT for S17. It doesn't cover the harmonic supercell's size, four-phonon scattering, the shift of frequencies with temperature or defects, which may matter more.
Along the cell's longest repeat S17 conducts 6.00 W/(m K) at 300 K on the main mesh, and 2.17 on the coarser one. The main mesh is fine along that line and coarse across it, which can overstate the sound waves that run that way. So that value and the anisotropy aren't converged.
In S17 a coarser mesh changes the value at 300 K by −27%, so it isn't converged to better than that.
In S17 76% of the rms force at 600 K isn't harmonic, so its values at that temperature and above are rough.
No separate long-range electric term is added to the phonons, so the splitting of longitudinal from transverse optical modes is missing at Γ and rough near it.
The values are for a perfect crystal, and assume that the phase survives at each temperature.

Wall time and hardware
The test of anharmonicity, the third-order constants and phono3py's three runs, in the learned potential, for S17 (63 atoms in the cell): 3,638 s on one H100 and 20 CPU cores, both shared with up to five other calculations.
